# Self-consistent phonons for SrCl2: Sr5Ge2Cl2

Its self-consistent runs, the preliminary ones and those for corrections included. Energies and band edges depend on the cutoff and k-points, and different programs and functionals share no zero. A gap that is reported also takes in k-points off these meshes
| Program | Functional | Cutoff (eV) | Cell | Å³/atom | k-points | Energy (eV) | Band edges on its mesh (eV) | Pressure (GPa) | Largest force (eV/Å) |
| --- | --- | --- | --- | --- | --- | --- | --- | --- | --- |
| Our DFT code | r2scan+rvv10 | 500 | Sr4Cl8 | 25.291 | 12 | −22911.97277 | 3.7336 9.5980 | −0.016 | 0.0041 |
| Our DFT code | r2scan+rvv10 | 500 | Sr4Cl8 | 25.291 | 36 | −22911.97281 | 3.7336 9.5980 | −0.016 | 0.0041 |
| Our DFT code | r2scan+rvv10 | 500 | Sr4Cl8 | 25.291 | 6 | −22911.97293 | 3.7184 9.9108 | −0.016 | 0.0041 |
| Our DFT code | r2scan+rvv10 | 500 | Sr12Cl24 | 27.448 | 2 | −68730.87250 | 3.3368 8.9168 | −0.393 | 2.4624 |
| Our DFT code | r2scan+rvv10 | 500 | Sr12Cl24 | 27.448 | 2 | −68730.81651 | 3.4881 8.8535 | −0.801 | 2.7843 |
| Our DFT code | r2scan+rvv10 | 500 | Sr12Cl24 | 27.448 | 2 | −68731.23588 | 3.4563 8.8921 | −0.546 | 2.3022 |
| Our DFT code | r2scan+rvv10 | 500 | Sr12Cl24 | 27.448 | 2 | −68730.81120 | 3.3204 8.7111 | −0.180 | 2.7814 |
| Our DFT code | r2scan+rvv10 | 500 | Sr12Cl24 | 27.448 | 2 | −68731.74185 | 3.3145 8.9709 | −1.301 | 2.3140 |
| Our DFT code | r2scan+rvv10 | 500 | Sr12Cl24 | 27.448 | 2 | −68730.66532 | 3.5268 8.7259 | −0.296 | 2.4593 |
| Our DFT code | r2scan+rvv10 | 500 | Sr12Cl24 | 27.448 | 2 | −68729.90113 | 3.8622 8.8965 | −0.541 | 3.6875 |
| Our DFT code | r2scan+rvv10 | 500 | Sr12Cl24 | 27.448 | 2 | −68730.79726 | 3.5081 8.8022 | −0.996 | 2.0245 |
| Our DFT code | r2scan+rvv10 | 500 | Sr12Cl24 | 27.448 | 2 | −68729.83796 | 3.7656 8.8778 | −0.120 | 4.5893 |
| Our DFT code | r2scan+rvv10 | 500 | Sr12Cl24 | 27.448 | 2 | −68730.64625 | 3.5929 8.9302 | −0.294 | 3.4121 |
| Our DFT code | r2scan+rvv10 | 500 | Sr12Cl24 | 27.448 | 2 | −68731.46531 | 3.3063 8.9061 | −1.160 | 2.2815 |
| Our DFT code | r2scan+rvv10 | 500 | Sr12Cl24 | 27.448 | 2 | −68731.48687 | 3.4844 8.9012 | −1.092 | 2.0856 |
